# A search under pressure: Mn2Si3S9O

DFT here is VASP in r²SCAN+rVV10.

P2 at 10 GPa, as DFT relaxed it:
Pm; a 11.463, b 3.184, c 12.322, α 90.0, β 90.9, γ 90.0
Mn 1a 0.247 0.000 0.518
Mn 1a 0.657 0.000 0.697
Mn 1b 0.346 0.500 0.313
Mn 1b 0.755 0.500 0.492
Si 1b 0.559 0.500 0.905
Si 1a 0.444 0.000 0.106
Si 1b 0.146 0.500 0.725
Si 1a 0.050 0.000 0.926
Si 1b 0.953 0.500 0.084
Si 1a 0.856 0.000 0.285
S 1a 0.281 0.000 0.702
S 1b 0.518 0.500 0.725
S 1a 0.697 0.000 0.882
S 1a 0.421 0.000 0.924
S 1b 0.582 0.500 0.086
S 1b 0.306 0.500 0.128
S 1a 0.484 0.000 0.285
S 1b 0.721 0.500 0.308
S 1b 0.387 0.500 0.495
S 1a 0.615 0.000 0.515
S 1b 0.796 0.500 0.674
S 1a 0.008 0.000 0.750
S 1b 0.187 0.500 0.905
S 1a 0.815 0.000 0.105
S 1b 0.994 0.500 0.260
S 1a 0.207 0.000 0.336
S 1a 0.895 0.000 0.465
S 1b 0.107 0.500 0.545
O 1b 0.955 0.500 0.945
O 1a 0.047 0.000 0.065
Mn has 6 S at 2.27–2.32 Å; Si has 6 S/O at 1.71–2.28 Å.

VASP's OSZICAR for P2 at 10 GPa, and the stress from its OUTCAR, to which the script adds a correction for the finite basis (the Pulay stress):
       N       E                     dE             d eps       ncg     rms          rms(c)
DAV:   1     0.290479691898E+04    0.29048E+04   -0.97968E+04 21600   0.181E+03
DAV:   2     0.169758060307E+03   -0.27350E+04   -0.25847E+04 24800   0.780E+02
DAV:   3    -0.303361613324E+03   -0.47312E+03   -0.43071E+03 32090   0.355E+02
DAV:   4    -0.369353796809E+03   -0.65992E+02   -0.62191E+02 33080   0.149E+02
DAV:   5    -0.377697011973E+03   -0.83432E+01   -0.79790E+01 33110   0.518E+01
DAV:   6    -0.379008422145E+03   -0.13114E+01   -0.12613E+01 33300   0.208E+01    0.571E+01
DAV:   7    -0.299164247508E+03    0.79844E+02   -0.20194E+02 28310   0.180E+02    0.394E+01
DAV:   8    -0.292066323803E+03    0.70979E+01   -0.52208E+01 29710   0.171E+02    0.222E+01
DAV:   9    -0.292638239249E+03   -0.57192E+00   -0.68171E+00 32040   0.217E+01    0.171E+01
DAV:  10    -0.293326809719E+03   -0.68857E+00   -0.99014E+00 31510   0.552E+01    0.815E+00
DAV:  11    -0.293391431475E+03   -0.64622E-01   -0.17677E+00 31270   0.113E+01    0.576E+00
DAV:  12    -0.293304550304E+03    0.86881E-01   -0.35798E-01 29440   0.133E+01    0.321E+00
DAV:  13    -0.293324134568E+03   -0.19584E-01   -0.29474E-01 31540   0.905E+00    0.123E+00
DAV:  14    -0.293334748927E+03   -0.10614E-01   -0.36067E-02 31630   0.157E+00    0.648E-01
DAV:  15    -0.293335414568E+03   -0.66564E-03   -0.13241E-02 32690   0.159E+00    0.227E-01
DAV:  16    -0.293335412564E+03    0.20046E-05   -0.39001E-03 30820   0.743E-01    0.173E-01
DAV:  17    -0.293335537678E+03   -0.12511E-03   -0.47152E-04 31760   0.253E-01    0.126E-01
DAV:  18    -0.293335595982E+03   -0.58304E-04   -0.58367E-04 29730   0.479E-01    0.365E-02
DAV:  19    -0.293335618180E+03   -0.22197E-04   -0.96348E-05 24160   0.921E-02    0.237E-02
DAV:  20    -0.293335614607E+03    0.35726E-05   -0.13868E-05 14610   0.686E-02
   1 F= -.29333561E+03 E0= -.29333256E+03  d E =-.611496E-02  mag=    11.9440
  in kB      96.81041    94.11490    96.59045     0.00000     0.00000     0.28029
  external pressure =       95.84 kB  Pullay stress =        0.00 kB

P3 at 10 GPa, as DFT relaxed it:
P1; a 6.343, b 7.523, c 9.829, α 104.9, β 99.1, γ 90.0
Mn 0.390 0.891 0.555
Mn 0.185 0.690 0.754
Mn 0.885 0.892 0.548
Mn 0.995 0.487 0.963
Si 0.307 0.280 0.170
Si 0.103 0.095 0.352
Si 0.488 0.488 0.957
Si 0.777 0.286 0.160
Si 0.688 0.688 0.756
Si 0.573 0.102 0.342
S 0.451 0.909 0.794
S 0.332 0.872 0.313
S 0.242 0.265 0.932
S 0.254 0.709 0.994
S 0.130 0.668 0.516
S 0.150 0.117 0.585
S 0.028 0.067 0.120
S 0.054 0.496 0.198
S 0.431 0.467 0.720
S 0.941 0.910 0.788
S 0.825 0.886 0.314
S 0.853 0.315 0.392
S 0.724 0.265 0.927
S 0.743 0.708 0.992
S 0.628 0.665 0.522
S 0.639 0.117 0.578
S 0.548 0.510 0.198
S 0.926 0.468 0.724
O 0.339 0.249 0.349
O 0.541 0.133 0.163
Mn has 6 S at 2.26–2.32 Å; Si has 6 S/O at 1.81–2.30 Å.

VASP's OSZICAR for P3 at 10 GPa, and the stress from its OUTCAR, to which the script adds a correction for the finite basis (the Pulay stress):
       N       E                     dE             d eps       ncg     rms          rms(c)
DAV:   1     0.318210221125E+04    0.31821E+04   -0.94685E+04 41752   0.181E+03
DAV:   2     0.256816202597E+03   -0.29253E+04   -0.27704E+04 49424   0.777E+02
DAV:   3    -0.270244346579E+03   -0.52706E+03   -0.47677E+03 64664   0.372E+02
DAV:   4    -0.363846678389E+03   -0.93602E+02   -0.86921E+02 68296   0.207E+02
DAV:   5    -0.377394410402E+03   -0.13548E+02   -0.12964E+02 68416   0.685E+01
DAV:   6    -0.379665101328E+03   -0.22707E+01   -0.21901E+01 68704   0.270E+01    0.566E+01
DAV:   7    -0.297025920697E+03    0.82639E+02   -0.17404E+02 59808   0.180E+02    0.363E+01
DAV:   8    -0.291989360444E+03    0.50366E+01   -0.50026E+01 60104   0.166E+02    0.210E+01
DAV:   9    -0.292131363793E+03   -0.14200E+00   -0.76360E+00 65896   0.273E+01    0.164E+01
DAV:  10    -0.292528794241E+03   -0.39743E+00   -0.21230E+00 66336   0.238E+01    0.122E+01
DAV:  11    -0.292842522663E+03   -0.31373E+00   -0.34585E+00 65392   0.297E+01    0.570E+00
DAV:  12    -0.292900020631E+03   -0.57498E-01   -0.96622E-01 66440   0.111E+01    0.455E+00
DAV:  13    -0.292958108038E+03   -0.58087E-01   -0.23472E-01 60640   0.124E+01    0.198E+00
DAV:  14    -0.292969199729E+03   -0.11092E-01   -0.23975E-01 64808   0.851E+00    0.857E-01
DAV:  15    -0.292971169543E+03   -0.19698E-02   -0.35469E-02 61352   0.364E+00    0.412E-01
DAV:  16    -0.292970781456E+03    0.38809E-03   -0.86235E-03 64880   0.797E-01    0.218E-01
DAV:  17    -0.292970619475E+03    0.16198E-03   -0.23114E-03 66208   0.702E-01    0.104E-01
DAV:  18    -0.292970724266E+03   -0.10479E-03   -0.30786E-04 58744   0.280E-01    0.567E-02
DAV:  19    -0.292970741435E+03   -0.17169E-04   -0.14905E-04 57728   0.189E-01    0.296E-02
DAV:  20    -0.292970735969E+03    0.54656E-05   -0.30929E-05 33120   0.954E-02
   1 F= -.29297074E+03 E0= -.29296736E+03  d E =-.675297E-02  mag=    11.9334
  in kB      96.72206    98.48339    98.30067    -0.04219     0.33439    -0.03999
  external pressure =       97.84 kB  Pullay stress =        0.00 kB

P4 at 10 GPa, as DFT relaxed it:
P1; a 7.546, b 8.149, c 8.177, α 95.1, β 115.8, γ 93.6
Mn 0.937 0.934 0.371
Mn 0.139 0.135 0.769
Mn 0.533 0.024 0.062
Mn 0.928 0.433 0.865
Si 0.358 0.824 0.686
Si 0.729 0.235 0.467
Si 0.121 0.638 0.262
Si 0.331 0.336 0.169
Si 0.530 0.549 0.574
Si 0.704 0.737 0.945
S 0.431 0.273 0.453
S 0.837 0.998 0.075
S 0.633 0.964 0.357
S 0.028 0.208 0.482
S 0.828 0.159 0.746
S 0.245 0.897 0.396
S 0.049 0.863 0.661
S 0.442 0.097 0.778
S 0.226 0.566 0.552
S 0.823 0.511 0.580
S 0.620 0.466 0.849
S 0.019 0.706 0.976
S 0.816 0.668 0.237
S 0.238 0.410 0.891
S 0.031 0.367 0.155
S 0.427 0.609 0.283
S 0.234 0.066 0.056
S 0.629 0.297 0.181
O 0.594 0.761 0.698
O 0.469 0.790 0.919
Mn has 6 S/O at 2.05–2.32 Å; Si has 6 S/O at 1.77–2.31 Å.

VASP's OSZICAR for P4 at 10 GPa, and the stress from its OUTCAR, to which the script adds a correction for the finite basis (the Pulay stress):
       N       E                     dE             d eps       ncg     rms          rms(c)
DAV:   1     0.318798609988E+04    0.31880E+04   -0.94357E+04 34312   0.181E+03
DAV:   2     0.255540696757E+03   -0.29324E+04   -0.27769E+04 40648   0.776E+02
DAV:   3    -0.271462795677E+03   -0.52700E+03   -0.47658E+03 53288   0.373E+02
DAV:   4    -0.364737496110E+03   -0.93275E+02   -0.86609E+02 56216   0.206E+02
DAV:   5    -0.378259048562E+03   -0.13522E+02   -0.12937E+02 56272   0.681E+01
DAV:   6    -0.380510497851E+03   -0.22514E+01   -0.21735E+01 56472   0.269E+01    0.569E+01
DAV:   7    -0.296795219614E+03    0.83715E+02   -0.16880E+02 49560   0.180E+02    0.359E+01
DAV:   8    -0.291957298238E+03    0.48379E+01   -0.47509E+01 49576   0.165E+02    0.216E+01
DAV:   9    -0.292292634562E+03   -0.33534E+00   -0.70055E+00 54760   0.252E+01    0.164E+01
DAV:  10    -0.292858629990E+03   -0.56600E+00   -0.61640E+00 54376   0.436E+01    0.813E+00
DAV:  11    -0.293030438941E+03   -0.17181E+00   -0.14610E+00 55240   0.146E+01    0.515E+00
DAV:  12    -0.293001840129E+03    0.28599E-01   -0.33402E-01 50256   0.118E+01    0.282E+00
DAV:  13    -0.293048733022E+03   -0.46893E-01   -0.18543E-01 52528   0.769E+00    0.990E-01
DAV:  14    -0.293052278098E+03   -0.35451E-02   -0.36186E-02 55312   0.175E+00    0.426E-01
DAV:  15    -0.293052617433E+03   -0.33934E-03   -0.53150E-03 51880   0.930E-01    0.226E-01
DAV:  16    -0.293052474389E+03    0.14304E-03   -0.34996E-03 54032   0.416E-01    0.108E-01
DAV:  17    -0.293052466209E+03    0.81796E-05   -0.74584E-04 54512   0.451E-01    0.102E-01
DAV:  18    -0.293052546131E+03   -0.79922E-04   -0.30876E-04 50776   0.233E-01    0.557E-02
DAV:  19    -0.293052561722E+03   -0.15591E-04   -0.13021E-04 41144   0.230E-01    0.306E-02
DAV:  20    -0.293052564209E+03   -0.24869E-05   -0.77175E-05 38192   0.833E-02
   1 F= -.29305256E+03 E0= -.29305143E+03  d E =-.226387E-02  mag=    11.9884
  in kB      96.99580    97.06564    97.20472    -0.42414     0.27492     0.16289
  external pressure =       97.09 kB  Pullay stress =        0.00 kB

S473 at 10 GPa, as DFT relaxed it:
Cm; a 27.844, b 3.251, c 5.662, α 90.0, β 95.7, γ 90.0
Mn 2a 0.009 0.500 0.198
Mn 2a 0.406 0.500 0.389
Si 2a 0.097 0.000 0.007
Si 2a 0.295 0.000 0.204
Si 2a 0.193 0.000 0.372
S 2a 0.170 0.500 0.561
S 2a 0.067 0.500 0.801
S 2a 0.172 0.000 0.011
S 2a 0.471 0.500 0.955
S 2a 0.069 0.000 0.334
S 2a 0.350 0.000 0.480
S 2a 0.461 0.000 0.506
S 2a 0.289 0.500 0.961
S 2a 0.400 0.500 0.968
O 2a 0.251 0.000 0.376
Mn has 5 S at 2.29–2.39 Å; Si has 4 S/O at 1.61–2.13 Å; S–S contacts of 2.00 Å.

VASP's OSZICAR for S473 at 10 GPa, and the stress from its OUTCAR, to which the script adds a correction for the finite basis (the Pulay stress):
       N       E                     dE             d eps       ncg     rms          rms(c)
DAV:   1     0.795595719318E+03    0.79560E+03   -0.55511E+04 48440   0.169E+03
DAV:   2    -0.998812525554E+02   -0.89548E+03   -0.84237E+03 47664   0.673E+02
DAV:   3    -0.183381460639E+03   -0.83500E+02   -0.80958E+02 51944   0.203E+02
DAV:   4    -0.186712474601E+03   -0.33310E+01   -0.31925E+01 48384   0.349E+01
DAV:   5    -0.186924721424E+03   -0.21225E+00   -0.20485E+00 51024   0.964E+00
DAV:   6    -0.186946173656E+03   -0.21452E-01   -0.20980E-01 47328   0.211E+00    0.368E+01
DAV:   7    -0.147568378851E+03    0.39378E+02   -0.97477E+01 45664   0.148E+02    0.206E+01
DAV:   8    -0.146136889951E+03    0.14315E+01   -0.15329E+01 49008   0.104E+02    0.152E+01
DAV:   9    -0.146176011266E+03   -0.39121E-01   -0.18222E+00 49960   0.170E+01    0.132E+01
DAV:  10    -0.146524476972E+03   -0.34847E+00   -0.64018E-01 50576   0.204E+01    0.110E+01
DAV:  11    -0.146749667950E+03   -0.22519E+00   -0.26738E+00 49736   0.285E+01    0.556E+00
DAV:  12    -0.146719823293E+03    0.29845E-01   -0.66988E-01 47728   0.168E+01    0.425E+00
DAV:  13    -0.146816682764E+03   -0.96859E-01   -0.39842E-01 49248   0.178E+01    0.155E+00
DAV:  14    -0.146821377093E+03   -0.46943E-02   -0.10830E-01 48824   0.475E+00    0.665E-01
DAV:  15    -0.146820383169E+03    0.99392E-03   -0.17195E-02 46048   0.332E+00    0.331E-01
DAV:  16    -0.146820705799E+03   -0.32263E-03   -0.64447E-03 45656   0.120E+00    0.160E-01
DAV:  17    -0.146820462904E+03    0.24289E-03   -0.13969E-03 50912   0.828E-01    0.149E-01
DAV:  18    -0.146820549012E+03   -0.86108E-04   -0.43960E-04 46088   0.290E-01    0.629E-02
DAV:  19    -0.146820546491E+03    0.25210E-05   -0.20777E-04 48224   0.253E-01    0.367E-02
DAV:  20    -0.146820545727E+03    0.76430E-06   -0.87653E-05 43632   0.197E-01    0.289E-02
DAV:  21    -0.146820537128E+03    0.85985E-05   -0.25717E-05 35768   0.960E-02    0.905E-03
DAV:  22    -0.146820542488E+03   -0.53601E-05   -0.34234E-05 32672   0.450E-02    0.780E-03
DAV:  23    -0.146820542499E+03   -0.10592E-07   -0.25633E-06 18144   0.344E-02
   1 F= -.14682054E+03 E0= -.14681905E+03  d E =-.298697E-02  mag=     7.9998
  in kB      98.17957    95.00066    97.00292    -0.00000    -0.00000     0.46270
  external pressure =       96.73 kB  Pullay stress =        0.00 kB

SiO2 at 10 GPa, as DFT relaxed it:
P42/mnm; a 4.128, b 4.128, c 2.653, α 90.0, β 90.0, γ 90.0
Si 2a 0.500 0.500 0.500
O 4f 0.805 0.195 0.500
Si has 6 O at 1.75–1.78 Å.

VASP's OSZICAR for SiO2 at 10 GPa, and the stress from its OUTCAR, to which the script adds a correction for the finite basis (the Pulay stress):
       N       E                     dE             d eps       ncg     rms          rms(c)
DAV:   1    -0.581304656220E+02   -0.58130E+02   -0.76984E-01  3760   0.927E+00    0.201E+00
DAV:   2    -0.581097300240E+02    0.20736E-01   -0.60980E-02  5120   0.294E+00    0.193E+00
DAV:   3    -0.581081592579E+02    0.15708E-02   -0.10262E-02  5056   0.777E-01    0.912E-01
DAV:   4    -0.581081817456E+02   -0.22488E-04   -0.92102E-04  5192   0.440E-01    0.219E-01
DAV:   5    -0.581081502689E+02    0.31477E-04   -0.22557E-04  5136   0.118E-01    0.718E-02
DAV:   6    -0.581081585537E+02   -0.82849E-05   -0.14574E-05  4208   0.291E-02    0.107E-02
DAV:   7    -0.581081574849E+02    0.10688E-05   -0.14163E-06  2728   0.214E-02
   1 F= -.58108157E+02 E0= -.58108157E+02  d E =-.973665E-22
  in kB      96.20759    96.20759    96.41167    -0.00000     0.00000     0.00000
  external pressure =       96.28 kB  Pullay stress =        0.00 kB

MnS2 at 10 GPa, as DFT relaxed it:
R-3m; a 3.248, b 3.248, c 15.555, α 90.0, β 90.0, γ 120.0
Mn 3b 0.333 0.667 0.167
S 6c 0.000 0.000 0.251
Mn has 6 S at 2.29 Å.

VASP's OSZICAR for MnS2 at 10 GPa, and the stress from its OUTCAR, to which the script adds a correction for the finite basis (the Pulay stress):
       N       E                     dE             d eps       ncg     rms          rms(c)
DAV:   1     0.192406241088E+03    0.19241E+03   -0.16969E+04 48432   0.148E+03
DAV:   2    -0.381949233298E+02   -0.23060E+03   -0.21893E+03 48071   0.522E+02
DAV:   3    -0.479079668298E+02   -0.97130E+01   -0.96113E+01 49186   0.120E+02
DAV:   4    -0.480295413092E+02   -0.12157E+00   -0.12119E+00 47464   0.958E+00
DAV:   5    -0.480353590647E+02   -0.58178E-02   -0.58126E-02 48605   0.191E+00
DAV:   6    -0.480355646245E+02   -0.20556E-03   -0.20542E-03 49314   0.373E-01    0.211E+01
DAV:   7    -0.335570673125E+02    0.14478E+02   -0.20114E+01 42187   0.137E+02    0.431E+00
DAV:   8    -0.338611673593E+02   -0.30410E+00   -0.84064E-01 47378   0.126E+01    0.338E+00
DAV:   9    -0.338615548578E+02   -0.38750E-03   -0.36978E-01 48002   0.136E+01    0.144E+00
DAV:  10    -0.338940570601E+02   -0.32502E-01   -0.66592E-02 48334   0.623E+00    0.980E-01
DAV:  11    -0.339036851291E+02   -0.96281E-02   -0.17797E-02 45184   0.359E+00    0.338E-01
DAV:  12    -0.339043937549E+02   -0.70863E-03   -0.19366E-03 47753   0.116E+00    0.197E-01
DAV:  13    -0.339045736610E+02   -0.17991E-03   -0.10384E-03 46240   0.117E+00    0.788E-02
DAV:  14    -0.339046566005E+02   -0.82939E-04   -0.25132E-04 47841   0.185E-01    0.446E-02
DAV:  15    -0.339046595900E+02   -0.29896E-05   -0.44796E-05 47917   0.157E-01    0.225E-02
DAV:  16    -0.339046591604E+02    0.42957E-06   -0.13389E-05 46022   0.578E-02    0.665E-03
DAV:  17    -0.339046615910E+02   -0.24306E-05   -0.56952E-07 20407   0.140E-02    0.279E-03
DAV:  18    -0.339046632002E+02   -0.16093E-05   -0.32660E-07 19879   0.108E-02    0.129E-03
DAV:  19    -0.339046632050E+02   -0.47735E-08   -0.15982E-07 19590   0.808E-03
   1 F= -.33904663E+02 E0= -.33903063E+02  d E =-.320015E-02  mag=     2.9627
  in kB      90.56308    90.56308    93.14413     0.00000     0.00000     0.00000
  external pressure =       91.42 kB  Pullay stress =        0.00 kB

SiS2 at 10 GPa, as DFT relaxed it:
P-3m1; a 3.208, b 3.208, c 5.263, α 90.0, β 90.0, γ 120.0
Si 1b 0.000 0.000 0.500
S 2d 0.667 0.333 0.747
Si has 6 S at 2.26 Å.

VASP's OSZICAR for SiS2 at 10 GPa, and the stress from its OUTCAR, to which the script adds a correction for the finite basis (the Pulay stress):
       N       E                     dE             d eps       ncg     rms          rms(c)
DAV:   1    -0.261277281303E+02   -0.26128E+02   -0.73687E-01  2672   0.298E+00    0.204E+00
DAV:   2    -0.261237046021E+02    0.40235E-02   -0.21816E-02  3664   0.495E-01    0.146E+00
DAV:   3    -0.261235877497E+02    0.11685E-03   -0.71802E-03  3184   0.246E-01    0.101E-01
DAV:   4    -0.261234073770E+02    0.18037E-03   -0.76697E-04  3296   0.807E-02    0.789E-02
DAV:   5    -0.261234028719E+02    0.45052E-05   -0.38475E-05  3344   0.220E-02    0.343E-02
DAV:   6    -0.261234056946E+02   -0.28227E-05   -0.32271E-06  3360   0.620E-03    0.612E-03
DAV:   7    -0.261234061522E+02   -0.45758E-06   -0.51216E-07  2416   0.303E-03
   1 F= -.26123406E+02 E0= -.26123406E+02  d E =-.121840E-21
  in kB      96.77069    96.77069    99.38236     0.00000     0.00000    -0.00000
  external pressure =       97.64 kB  Pullay stress =        0.00 kB

Further known sources of error: forms, sites, paths or phases that the search missed.
